# Carrier masses: Ti2Sn3S7O28, polymorph S9

The nominal charges in Ti2Sn3S7O28 are Ti +4, Sn +2, S +6 and O -2.

Band edges (VASP, r²SCAN without spin–orbit coupling; interpolated by BoltzTraP2)
| State | Share that it stands for at 300 K | k-points | Valence top (eV) | Conduction bottom (eV) | Gap (eV) | Fit's miss at held-out points (meV) |
| --- | --- | --- | --- | --- | --- | --- |
| S9 | 1.00 | 100 | 1.967 | 4.339 | 2.373 | 0.4 |

Effective masses at 300 K and a net doping of 10¹⁷ per cm³, in mₑ (BoltzTraP2; the conductivity mass is the harmonic mean of three perpendicular axes; k and [u v w], a lattice direction within 8°, refer to the cell that was run, which may be oblique and unlike the conventional one, and directions in round brackets are Cartesian in its frame; ± is the largest change with a tenth of the k-points left out)
| State | Carriers | Edge's character in the run that relaxed the cell | Edge at k | Valleys there, with spin | Band's width (eV) | Conductivity mass | Lightest | Heaviest | Density-of-states mass |
| --- | --- | --- | --- | --- | --- | --- | --- | --- | --- |
| S9 | holes | O p 59%, Sn s 27% | (0, 0.5, 0.5) | 2 | 0.21 | 5.62 ± 0.05 | 3.9 along (0.94, 0.26, 0.20) | 13 along [−1 0 1] | 4.2 |
| S9 | electrons | Ti d 90% | (0, 0.5, 0) | 2 | 0.16 | 8.42 ± 0.01 | 2.9 along [1 0 0] | over 30 along (0.00, 0.00, 1.00) | 7.4 |

The undoped crystal, with the gap for atoms at rest widened by 2.48 eV, as the dielectric-dependent hybrid of r²SCAN widens it
| State | T (K) | Gap (eV) | N_c (per cm³) | N_v (per cm³) | Carriers of each kind (per cm³) |
| --- | --- | --- | --- | --- | --- |
| S9 | 300 | 4.85 | 5.0×10²⁰ | 2.2×10²⁰ | 5.5×10⁻²¹ |
| S9 | 600 | 4.85 | 9.3×10²⁰ | 6.6×10²⁰ | 3.2 |
| S9 | 900 | 4.85 | 1.3×10²¹ | 1.2×10²¹ | 3.2×10⁷ |

No mobility from the Boltzmann equation
For holes: The holes' conductivity mass is over 3 electron masses, so they would go only about an atomic spacing between collisions, and band transport doesn't describe them.
For electrons: The electrons' conductivity mass is over 3 electron masses, so they would go only about an atomic spacing between collisions, and band transport doesn't describe them.

Wall time and hardware
VASP, r²SCAN, the density and the bands at 100 k-points, with their fit; 40 atoms; 4770 s on 16 CPUs (Intel Xeon)
BoltzTraP2, four fits of the bands with their transport sums; 40 atoms; 17 s on 4 CPUs (AMD EPYC)
BoltzTraP2, one fit with the sums for the Hall factor; 40 atoms; 8 s on 16 CPUs (Intel Xeon)
